# A search for the first reaction for S3: RbCu2BO3

Its self-consistent runs, the preliminary ones and those for corrections included. Energies and band edges depend on the cutoff and k-points, and different programs and functionals share no zero
| Program | Functional | Cutoff (eV) | Cell | Å³/atom | k-points | Energy (eV) | Pressure (GPa) | Largest force (eV/Å) |
| --- | --- | --- | --- | --- | --- | --- | --- | --- |
| VASP | r2scan+rvv10 (spin) | 500 | Cu2O2 | 10.677 | 42 | −35.73753 |  | 0.0055 |
| VASP | r2scan+rvv10 (spin) | 600 | Cu2O2 | 10.638 | 57 | −35.72753 | −0.045 | 0.0028 |
| VASP | r2scan+rvv10 | 500 | Cu2O2 | 10.638 | 86 | −35.61277 |  | 0.0047 |
| VASP | r2scan+rvv10 (spin) | 500 | Cu2O2 | 10.638 | 86 | −35.73979 |  | 0.0046 |
| VASP | r2scan+rvv10 (spin) | 500 | Cu2O2 | 10.638 | 86 | −35.78829 |  | 0.0045 |
| VASP | r2scan+rvv10 (spin) | 500 | Cu4O4 | 10.638 | 48 | −71.57900 |  | 0.0021 |
| VASP | r2scan+rvv10 (spin) | 500 | Cu4O4 | 10.638 | 48 | −71.57279 |  | 0.0023 |
| VASP | r2scan+rvv10 (spin) | 500 | Cu4O4 | 10.638 | 50 | −71.60524 |  | 0.1669 |
| VASP | r2scan+rvv10 (spin) | 500 | Cu2O2 | 10.638 | 95 | −35.73916 |  | 0.0037 |
| VASP | r2scan+rvv10 (spin) | 500 | Cu8O8 | 10.638 | 24 | −143.19533 |  | 0.0030 |
| VASP | r2scan+rvv10 (spin) | 500 | Cu4O4 | 10.638 | 44 | −71.63940 |  | 0.0031 |
| VASP | r2scan+rvv10 (spin) | 500 | Cu2O2 | 10.638 | 88 | −35.73870 |  | 0.0046 |
| VASP | r2scan+rvv10 (spin) | 600 | Cu4O4 | 10.655 | 21 | −71.61344 | 0.155 | 0.0060 |
| VASP | r2scan+rvv10 | 600 | Cu2O2 | 10.624 | 57 | −35.60778 | −0.083 | 0.0118 |
| VASP | r2scan+rvv10 (spin) | 600 | Cu4O4 | 10.655 | 58 | −71.61342 | −0.013 | 0.0072 |
| VASP | r2scan+rvv10 | 600 | Cu2O2 | 10.624 | 694 | −35.60685 | −0.086 | 0.0123 |
| VASP | r2scan+rvv10 (spin) | 500 | Rb6B6O12 | 16.156 | 6 | −267.52810 |  | 0.0870 |
| VASP | r2scan+rvv10 | 600 | Rb6B6O12 | 15.661 | 4 | −267.56928 | 0.025 | 0.0050 |
| VASP | r2scan+rvv10 | 600 | Rb6B6O12 | 15.661 | 13 | −267.57117 | 0.015 | 0.0049 |
| VASP | r2scan+rvv10 | 600 | C1O2 | 650.000 | 1 | −25.19197 | −0.000 | 0.0064 |
| VASP | r2scan+rvv10 | 600 | C1O2 | 650.000 | 1 | −25.19196 | −0.000 | 0.0066 |
| VASP | r2scan+rvv10 (spin) | 500 | C4O8 | 17.268 | 4 | −101.83379 |  | 0.3835 |
| VASP | r2scan+rvv10 | 600 | C4O8 | 13.412 | 4 | −102.13509 | −0.075 | 0.0238 |
| VASP | r2scan+rvv10 | 600 | C4O8 | 13.446 | 4 | −102.13466 | −0.008 | 0.0006 |
| VASP | r2scan+rvv10 | 600 | C4O8 | 13.446 | 15 | −102.13500 | −0.185 | 0.0004 |
| VASP | r2scan+rvv10 (spin) | 500 | C4O8 | 14.733 | 6 | −102.00402 |  | 0.3249 |
| VASP | r2scan+rvv10 | 600 | C4O8 | 13.441 | 4 | −102.13432 | −0.038 | 0.0099 |
| VASP | r2scan+rvv10 | 600 | C4O8 | 13.441 | 15 | −102.13514 | −0.208 | 0.0097 |
| VASP | r2scan+rvv10 (spin) | 500 | C2O4 | 14.759 | 18 | −50.96311 |  | 0.3321 |
| VASP | r2scan+rvv10 | 600 | C2O4 | 13.429 | 15 | −51.01568 | −0.078 | 0.0307 |
| VASP | r2scan+rvv10 | 600 | C2O4 | 13.429 | 60 | −51.01582 | −0.233 | 0.0301 |
| VASP | r2scan+rvv10 (spin) | 500 | Rb8B16O28 | 12.944 | 7 | −539.64982 |  | 0.1028 |
| VASP | r2scan+rvv10 | 600 | Rb8B16O28 | 12.545 | 4 | −539.77757 | 0.101 | 0.0070 |
| VASP | r2scan+rvv10 | 600 | Rb8B16O28 | 12.545 | 22 | −539.77835 | −0.012 | 0.0070 |
| VASP | r2scan+rvv10 (spin) | 500 | Rb8C4O12 | 18.172 | 7 | −281.69896 |  | 0.1248 |
| VASP | r2scan+rvv10 | 600 | Rb8C4O12 | 17.280 | 6 | −281.81355 | 0.016 | 0.0332 |
| VASP | r2scan+rvv10 | 600 | Rb8C4O12 | 17.280 | 20 | −281.81408 | −0.056 | 0.0296 |
| VASP | r2scan+rvv10 (spin) | 500 | Rb4Cu2C4O12 | 15.631 | 6 | −228.91764 |  | 0.1948 |
| VASP | r2scan+rvv10 (spin) | 600 | Rb4Cu2C4O12 | 15.007 | 6 | −229.02332 | 0.069 | 0.0133 |
| VASP | r2scan+rvv10 | 500 | Rb4Cu2C4O12 | 15.007 | 6 | −228.16993 |  | 0.2152 |
| VASP | r2scan+rvv10 (spin) | 500 | Rb4Cu2C4O12 | 15.007 | 6 | −228.98714 |  | 0.0557 |
| VASP | r2scan+rvv10 (spin) | 500 | Rb4Cu2C4O12 | 15.007 | 6 | −228.98727 |  | 0.0516 |
| VASP | r2scan+rvv10 (spin) | 600 | Rb4Cu2C4O12 | 15.007 | 18 | −229.02418 | −0.043 | 0.0247 |
| VASP | r2scan+rvv10 (spin) | 500 | Rb4B12O20 | 12.764 | 6 | −360.18810 |  | 0.1018 |
| VASP | r2scan+rvv10 | 600 | Rb4B12O20 | 12.036 | 6 | −360.35889 | −0.067 | 0.0099 |
| VASP | r2scan+rvv10 | 600 | Rb4B12O20 | 12.036 | 16 | −360.35886 | −0.119 | 0.0097 |
| VASP | r2scan+rvv10 (spin) | 500 | Rb8C4O12 | 18.472 | 6 | −281.53325 |  | 0.1804 |
| VASP | r2scan+rvv10 | 600 | Rb8C4O12 | 17.259 | 5 | −281.71391 | −0.052 | 0.0381 |
| VASP | r2scan+rvv10 | 600 | Rb8C4O12 | 17.267 | 5 | −281.71430 | −0.024 | 0.0053 |
| VASP | r2scan+rvv10 | 600 | Rb8C4O12 | 17.267 | 16 | −281.71494 | −0.082 | 0.0051 |
| VASP | r2scan+rvv10 (spin) | 500 | Rb2Cu1C2O6 | 15.583 | 13 | −114.26364 |  | 0.2815 |
| VASP | r2scan+rvv10 (spin) | 600 | Rb2Cu1C2O6 | 14.766 | 13 | −114.33830 | −0.014 | 0.0068 |
| VASP | r2scan+rvv10 (spin) | 600 | Rb2Cu1C2O6 | 14.774 | 13 | −114.33844 | −0.010 | 0.0029 |
| VASP | r2scan+rvv10 (spin) | 600 | Rb2Cu1C2O6 | 14.774 | 60 | −114.33839 | −0.123 | 0.0026 |
| VASP | r2scan+rvv10 | 500 | Rb2Cu1C2O6 | 14.774 | 21 | −114.16642 |  | 0.1537 |
| VASP | r2scan+rvv10 (spin) | 500 | Rb2Cu1C2O6 | 14.774 | 21 | −114.31883 |  | 0.0447 |
| VASP | r2scan+rvv10 (spin) | 500 | Rb4Cu2C4O12 | 14.774 | 19 | −228.80803 |  | 0.0528 |
| VASP | r2scan+rvv10 (spin) | 500 | Rb2Cu1C2O6 | 14.774 | 25 | −114.31925 |  | 0.0469 |
| VASP | r2scan+rvv10 (spin) | 500 | Rb4Cu2C4O12 | 14.774 | 19 | −228.80953 |  | 0.0534 |
| VASP | r2scan+rvv10 (spin) | 500 | Rb2Cu1C2O6 | 14.774 | 25 | −114.31887 |  | 0.0460 |
| VASP | r2scan+rvv10 (spin) | 500 | Rb4Cu2C4O12 | 14.774 | 12 | −228.63953 |  | 0.0468 |
| VASP | r2scan+rvv10 (spin) | 600 | Rb4Cu2C4O12 | 14.774 | 38 | −228.84721 | −0.278 | 0.0589 |
| VASP | r2scan+rvv10 (spin) | 500 | Cu2O2 | 10.639 | 27 | −35.74220 |  | 0.0000 |
| VASP | r2scan+rvv10 (spin) | 600 | Cu2O2 | 10.641 | 42 | −35.72756 | 0.001 | 0.0000 |
| VASP | r2scan+rvv10 | 500 | Cu2O2 | 10.641 | 62 | −35.61376 |  | 0.0000 |
| VASP | r2scan+rvv10 (spin) | 500 | Cu2O2 | 10.641 | 62 | −35.74089 |  | 0.0000 |
| VASP | r2scan+rvv10 (spin) | 500 | Cu2O2 | 10.641 | 62 | −35.78936 |  | 0.0000 |
| VASP | r2scan+rvv10 (spin) | 500 | Cu4O4 | 10.641 | 36 | −71.57481 |  | 0.0000 |
| VASP | r2scan+rvv10 (spin) | 500 | Cu4O4 | 10.641 | 48 | −71.60812 |  | 0.1668 |
| VASP | r2scan+rvv10 (spin) | 500 | Cu2O2 | 10.641 | 80 | −35.74063 |  | 0.0000 |
| VASP | r2scan+rvv10 (spin) | 500 | Cu4O4 | 10.641 | 32 | −71.64000 |  | 0.0002 |
| VASP | r2scan+rvv10 (spin) | 500 | Cu2O2 | 10.641 | 64 | −35.73967 |  | 0.0000 |
| VASP | r2scan+rvv10 (spin) | 500 | Cu8O8 | 10.641 | 18 | −143.19513 |  | 0.0000 |
| VASP | r2scan+rvv10 (spin) | 600 | Cu4O4 | 10.657 | 17 | −71.61222 | −0.003 | 0.0031 |
| VASP | r2scan+rvv10 | 600 | Cu2O2 | 10.623 | 42 | −35.60782 | −0.082 | 0.0000 |
| VASP | r2scan+rvv10 | 600 | Cu2O2 | 10.623 | 392 | −35.60747 | −0.024 | 0.0000 |
